# Thermal expansion and heat capacity: Ga2Ir3Pb3O12, polymorph S10

The nominal charges in Ga2Ir3Pb3O12 are Ga +3, Ir +4, Pb +2 and O -2.

Thermal expansion and heat capacity of polymorph S10, from harmonic phonons in the learned potential
| At 300 K | Value | Error bar | The bar covers |
| --- | --- | --- | --- |
| Volume expansion, first order (10⁻⁶/K) | 18.7 | ±1.1 | supercell, mesh and strain; the two theories |
| Volume expansion, quasi-harmonic over volume (10⁻⁶/K) | 19.8 | ±1.1 | the two theories; the fit's range |
| Grüneisen parameter, αBV/Cv | 0.92 | ±0.05 | supercell, mesh and strain; the two theories |
| Cp (J/(K mol of atoms)) | 19.44 | ±0.01 | supercell, mesh and strain; the expansion's bar |
| Vibrational entropy (J/(K mol of atoms)) | 22.02 | ±0.01 | supercell, mesh and strain |
| Static bulk modulus (GPa) | 124.9 | ±0.1 | supercell, mesh and strain |
| Bulk modulus, quasi-harmonic over volume (GPa) | 118.9 | ±0.6 | the fit's range |
| Cp (J/(g K)) | 0.254 | ±0.001 | supercell, mesh and strain; the expansion's bar |
| Debye temperature of the hot limit, from the mean square frequency (K) | 739 | not calculated | nothing |

Linear expansion of S10 at 300 K, to first order (10⁻⁶/K)
| Run | Along a | Along b | Along c | Least principal value | Middle | Greatest |
| --- | --- | --- | --- | --- | --- | --- |
| Main | 3.5 | 5.9 | 12.1 | −0.5 | 6.4 | 12.8 |
| Repeated with other settings | 3.9 | 5.0 | 12.3 | −0.4 | 5.8 | 13.0 |

Against temperature
| T (K) | Volume expansion, first order (10⁻⁶/K) | Volume expansion, quasi-harmonic over volume (10⁻⁶/K) | Cp, first order (J/(g K)) | Bulk modulus, quasi-harmonic over volume (GPa) |
| --- | --- | --- | --- | --- |
| 100 | 9.6 | 10.1 | 0.113 | 121.7 |
| 200 | 15.2 | 15.9 | 0.202 | 120.4 |
| 300 | 18.7 | 19.8 | 0.254 | 118.9 |
| 400 | 20.7 | 22.1 | 0.282 | 117.3 |
| 600 | 22.4 | 24.6 | 0.307 | 114.0 |
| 900 | 23.4 | 26.8 | 0.322 | 108.8 |

Sources of the error bar on the first-order volume expansion of S10, added in quadrature
| Source | Arithmetic | Change (10⁻⁶/K) |
| --- | --- | --- |
| supercell, mesh and strain | 18.41 − 18.74 | −0.33 |
| the two theories | 19.80 − 18.74 | 1.06 |

Limits and warnings
No bar covers anharmonicity beyond the quasi-harmonic level or the functional's error.
The potential has no spins, so magnetic order, its heat capacity and its coupling to the lattice are left out.
No separate long-range electric term is added to the phonons, so the splitting of longitudinal from transverse optical modes is missing at Γ and rough near it.
Values above room temperature assume that the phase survives. The electrons' heat capacity is left out.

Wall time and hardware
The relaxation and the phonons at rest, under strain and at each volume, with their tests, in the learned potential, for S10 (20 atoms in the cell): 228 s on one H100 and 20 CPU cores, both shared with up to five other calculations.
